# Thermal expansion and heat capacity: Lu9Nb2Tl, polymorph F3 (part 2 of 2)

Calculated in a learned interatomic potential, except where DFT or a functional is named.

Lu9Nb2Tl is treated as an alloy, with no charges.

## Ordering F3-1

A value's bar is the root of the sum of the squares of its changes, and at least one in the last place that is printed.

## Ordering F3-153

The ordering (Pmm2, 48 atoms) was taken from DFT and relaxed again in the learned potential, since phonons need a structure at rest in the forces that are used. Its volume went from 26.274 to 26.179 Å³ per atom, a change of −0.4%, and the furthest that an atom moved within the cell was 0.240 Å. The conventional cell is then a = 4.789, b = 4.782 and c = 54.873 Å, with α = 90.0°, β = 90.0° and γ = 90.0°.

The force constants come from moving each of the 48 atoms of the primitive cell by ±0.02 Å along three axes, in a supercell of 2688 atoms whose shortest repeat is 38.3 Å. On a mesh of 16×16×2 wave vectors, which avoids Γ, the frequencies reach 5.86 THz and average 2.68 THz. The lowest is 0.16 THz, so none is imaginary.

The mesh's modes are spread as follows, per atom of the crystal. Each mode is divided among the elements by their shares of its kinetic energy.

| Frequency (THz) | All | Lu | Tl | Nb |
| --- | --- | --- | --- | --- |
| 0.00 to 0.20 | 0.0007 | 0.0005 | 0.0001 | 0.0001 |
| 0.20 to 0.39 | 0.0023 | 0.0019 | 0.0002 | 0.0002 |
| 0.39 to 0.59 | 0.0072 | 0.0058 | 0.0007 | 0.0006 |
| 0.59 to 0.78 | 0.0151 | 0.0123 | 0.0016 | 0.0011 |
| 0.78 to 0.98 | 0.0263 | 0.0216 | 0.0029 | 0.0018 |
| 0.98 to 1.17 | 0.0847 | 0.0755 | 0.0057 | 0.0035 |
| 1.17 to 1.37 | 0.1014 | 0.0903 | 0.0066 | 0.0045 |
| 1.37 to 1.56 | 0.1152 | 0.0947 | 0.0104 | 0.0100 |
| 1.56 to 1.76 | 0.1602 | 0.1165 | 0.0185 | 0.0253 |
| 1.76 to 1.95 | 0.2233 | 0.1512 | 0.0555 | 0.0166 |
| 1.95 to 2.15 | 0.3013 | 0.1890 | 0.0982 | 0.0141 |
| 2.15 to 2.34 | 0.2268 | 0.1867 | 0.0281 | 0.0120 |
| 2.34 to 2.54 | 0.2009 | 0.1830 | 0.0077 | 0.0102 |
| 2.54 to 2.73 | 0.1938 | 0.1760 | 0.0070 | 0.0109 |
| 2.73 to 2.93 | 0.1899 | 0.1745 | 0.0035 | 0.0119 |
| 2.93 to 3.12 | 0.1969 | 0.1768 | 0.0018 | 0.0184 |
| 3.12 to 3.32 | 0.2551 | 0.2317 | 0.0010 | 0.0223 |
| 3.32 to 3.51 | 0.2084 | 0.1880 | 0.0003 | 0.0201 |
| 3.51 to 3.71 | 0.1270 | 0.1061 | 0.0001 | 0.0208 |
| 3.71 to 3.90 | 0.0802 | 0.0459 | 0.0000 | 0.0343 |
| 3.90 to 4.10 | 0.0337 | 0.0076 | 0.0000 | 0.0261 |
| 4.10 to 4.30 | 0.0335 | 0.0070 | 0.0000 | 0.0266 |
| 4.30 to 4.49 | 0.0278 | 0.0040 | 0.0000 | 0.0238 |
| 4.49 to 4.69 | 0.0241 | 0.0011 | 0.0000 | 0.0230 |
| 4.69 to 4.88 | 0.0366 | 0.0012 | 0.0000 | 0.0354 |
| 4.88 to 5.08 | 0.0133 | 0.0002 | 0.0000 | 0.0132 |
| 5.08 to 5.27 | 0.0192 | 0.0003 | 0.0000 | 0.0189 |
| 5.27 to 5.47 | 0.0303 | 0.0003 | 0.0000 | 0.0300 |
| 5.47 to 5.66 | 0.0280 | 0.0001 | 0.0000 | 0.0279 |
| 5.66 to 5.86 | 0.0368 | 0.0001 | 0.0000 | 0.0367 |

### Heat capacity and entropy

With x = hν/kT, a mode adds k·x²eˣ/(eˣ − 1)² to the heat capacity, k[x/(eˣ − 1) − ln(1 − e⁻ˣ)] to the entropy, and hν/2 + kT ln(1 − e⁻ˣ) to the free energy. These are averaged over the mesh, and given per atom. The mean square frequency is 8.24 THz², which corresponds to a Debye temperature of (h/k)·√(5⟨ν²⟩/3) = 178 K.

| T (K) | Free energy (meV) | Energy (meV) | Entropy (k) | Cv (k) | Cv (J/(g K)) |
| --- | --- | --- | --- | --- | --- |
| 0 | 16.64 | 16.64 | 0.0000 | 0.0000 | 0.0000 |
| 30 | 16.33 | 17.44 | 0.4286 | 0.9719 | 0.0493 |
| 40 | 15.81 | 18.49 | 0.7755 | 1.4439 | 0.0733 |
| 50 | 14.99 | 19.89 | 1.1383 | 1.8026 | 0.0915 |
| 75 | 11.60 | 24.42 | 1.9832 | 2.3329 | 0.1185 |
| 100 | 6.54 | 29.75 | 2.6933 | 2.5874 | 0.1314 |
| 125 | 0.08 | 35.49 | 3.2867 | 2.7230 | 0.1383 |
| 150 | −7.55 | 41.45 | 3.7908 | 2.8024 | 0.1423 |
| 200 | −25.73 | 53.72 | 4.6100 | 2.8857 | 0.1465 |
| 250 | −47.04 | 66.25 | 5.2587 | 2.9259 | 0.1486 |
| 300 | −70.88 | 78.91 | 5.7943 | 2.9481 | 0.1497 |
| 350 | −96.85 | 91.65 | 6.2498 | 2.9617 | 0.1504 |
| 400 | −124.65 | 104.43 | 6.6459 | 2.9706 | 0.1508 |
| 450 | −154.06 | 117.24 | 6.9962 | 2.9767 | 0.1512 |
| 500 | −184.89 | 130.08 | 7.3101 | 2.9811 | 0.1514 |
| 600 | −250.30 | 155.79 | 7.8541 | 2.9869 | 0.1517 |
| 700 | −320.02 | 181.55 | 8.3149 | 2.9903 | 0.1518 |
| 800 | −393.43 | 207.33 | 8.7143 | 2.9926 | 0.1520 |
| 900 | −470.07 | 233.12 | 9.0669 | 2.9942 | 0.1520 |
| 1000 | −549.58 | 258.93 | 9.3824 | 2.9953 | 0.1521 |

### Stiffness

The cell was strained by ±0.6% in each of the six Voigt directions, with shears as engineering strains, and its atoms were relaxed each time. x, y and z are the Cartesian axes in which the conventional cell's unit vectors are a = (1.000, 0.000, 0.000), b = (0.000, 1.000, 0.000), c = (0.000, 0.000, 1.000). Stresses are in GPa, and positive in tension.

| Strain | xx | yy | zz | yz | xz | xy | Energy (meV/atom) | Largest shift (Å) |
| --- | --- | --- | --- | --- | --- | --- | --- | --- |
| +xx | 0.516 | 0.223 | 0.255 | 0.000 | 0.000 | 0.000 | 0.254 | 0.012 |
| −xx | −0.522 | −0.232 | −0.267 | 0.000 | 0.000 | 0.000 | 0.256 | 0.013 |
| +yy | 0.223 | 0.517 | 0.261 | 0.000 | 0.000 | 0.000 | 0.254 | 0.013 |
| −yy | −0.232 | −0.523 | −0.273 | 0.000 | 0.000 | 0.000 | 0.256 | 0.013 |
| +zz | 0.255 | 0.261 | 0.502 | 0.000 | 0.000 | 0.000 | 0.248 | 0.013 |
| −zz | −0.266 | −0.272 | −0.512 | 0.000 | 0.000 | 0.000 | 0.251 | 0.013 |
| +yz | 0.000 | −0.002 | −0.003 | 0.236 | 0.000 | 0.000 | 0.116 | 0.017 |
| −yz | 0.000 | −0.002 | −0.003 | −0.236 | 0.000 | 0.000 | 0.116 | 0.017 |
| +xz | −0.002 | 0.000 | −0.003 | 0.000 | 0.236 | 0.000 | 0.116 | 0.017 |
| −xz | −0.002 | 0.000 | −0.003 | 0.000 | −0.236 | 0.000 | 0.116 | 0.017 |
| +xy | −0.002 | −0.002 | 0.000 | 0.000 | 0.000 | 0.244 | 0.120 | 0.000 |
| −xy | −0.002 | −0.002 | 0.000 | 0.000 | 0.000 | −0.244 | 0.120 | 0.000 |

Each column of the stiffness is the difference between two such stresses over 0.012. So C₁₁ = (0.516 − (−0.522))/0.012 = 86.5 GPa. Making the matrix symmetric and giving it the relaxed structure's symmetry changes no entry by more than 0.1 GPa.

| C (GPa) | xx | yy | zz | yz | xz | xy |
| --- | --- | --- | --- | --- | --- | --- |
| xx | 86.5 | 37.9 | 43.5 | 0.0 | 0.0 | 0.0 |
| yy | 37.9 | 86.6 | 44.5 | 0.0 | 0.0 | 0.0 |
| zz | 43.5 | 44.5 | 84.5 | 0.0 | 0.0 | 0.0 |
| yz | 0.0 | 0.0 | 0.0 | 39.3 | 0.0 | 0.0 |
| xz | 0.0 | 0.0 | 0.0 | 0.0 | 39.4 | 0.0 |
| xy | 0.0 | 0.0 | 0.0 | 0.0 | 0.0 | 40.6 |

Its least eigenvalue is 39.2 GPa, so it resists every strain. Its inverse is the compliance S, and one over the sum of S's upper left nine entries is the static bulk modulus under even pressure, 56.6 GPa.

### Grüneisen parameters

The force constants were calculated again in each of the twelve strained cells. A mode with eigenvector e and angular frequency ω then has γᵢ = −⟨e|∂D/∂εᵢ|e⟩/(2ω²) = −∂ln ω/∂εᵢ, where D is the dynamical matrix, and its volume parameter is the mean of γ along x, y and z. The optical modes at Γ are these. Each tensor is given the relaxed structure's symmetry, since a supercell can have less. Modes within 0.005 THz share their mean.

| Mode | THz | Mostly | γ xx | γ yy | γ zz | γ volume |
| --- | --- | --- | --- | --- | --- | --- |
| 4 | 0.34 | Lu 85% | −0.07 | 0.24 | 2.09 | 0.75 |
| 5 | 0.34 | Lu 85% | −0.07 | 0.24 | 2.09 | 0.75 |
| 6 | 0.37 | Lu 75% | 0.58 | 0.65 | 2.43 | 1.22 |
| 7 | 0.37 | Lu 75% | 0.58 | 0.65 | 2.43 | 1.22 |
| 8 | 0.51 | Lu 74% | 1.49 | 1.28 | 1.40 | 1.39 |
| 9 | 0.53 | Lu 86% | 1.18 | 1.13 | 1.74 | 1.35 |
| 10 | 0.67 | Lu 80% | 0.35 | 0.40 | 2.26 | 1.00 |
| 11 | 0.67 | Lu 80% | 0.35 | 0.40 | 2.26 | 1.00 |
| 12 | 0.74 | Lu 78% | 0.47 | 0.57 | 2.29 | 1.11 |
| 13 | 0.74 | Lu 78% | 0.47 | 0.57 | 2.29 | 1.11 |
| 14 | 1.02 | Lu 77% | 0.66 | 0.73 | 1.91 | 1.10 |
| 15 | 1.02 | Lu 81% | 0.66 | 0.73 | 1.91 | 1.10 |
| 16 | 1.02 | Lu 81% | 0.66 | 0.73 | 1.91 | 1.10 |
| 17 | 1.06 | Lu 84% | 1.40 | 0.30 | 1.91 | 1.20 |
| 18 | 1.06 | Lu 78% | 1.40 | 0.30 | 1.91 | 1.20 |
| 19 | 1.07 | Lu 77% | −0.52 | 1.57 | 2.37 | 1.14 |
| 20 | 1.29 | Lu 87% | 1.71 | −0.73 | 2.35 | 1.11 |
| 21 | 1.31 | Lu 88% | −0.78 | 1.61 | 2.40 | 1.08 |
| 22 | 1.41 | Lu 63% | −0.07 | −0.01 | 3.24 | 1.05 |
| 23 | 1.41 | Lu 59% | −0.07 | −0.01 | 3.24 | 1.05 |
| 24 | 1.50 | Lu 74% | 1.37 | 1.35 | 1.60 | 1.44 |
| 25 | 1.53 | Nb 64% | −1.17 | −5.06 | 8.13 | 0.63 |
| 26 | 1.53 | Nb 63% | −5.11 | −0.85 | 7.80 | 0.61 |
| 27 | 1.56 | Lu 74% | 1.03 | 1.05 | 1.60 | 1.23 |
| 28 | 1.65 | Lu 59% | 1.18 | −1.35 | 3.45 | 1.09 |
| 29 | 1.66 | Lu 65% | −1.33 | 1.29 | 3.32 | 1.09 |
| 30 | 1.69 | Lu 66% | 1.13 | −1.10 | 3.06 | 1.03 |
| 31 | 1.71 | Lu 66% | −1.32 | 1.07 | 3.60 | 1.12 |
| 32 | 1.79 | Nb 70% | −0.27 | −3.43 | 6.49 | 0.93 |
| 33 | 1.80 | Nb 62% | −3.16 | −0.10 | 5.80 | 0.85 |
| 34 | 1.91 | Lu 52% | 1.65 | 0.45 | 2.42 | 1.51 |
| 35 | 1.91 | Lu 57% | 1.65 | 0.45 | 2.42 | 1.51 |
| 36 | 1.93 | Lu 64% | 1.91 | −0.39 | 2.30 | 1.28 |
| 37 | 1.94 | Lu 78% | −0.51 | 1.76 | 2.54 | 1.26 |
| 38 | 1.94 | Lu 66% | −0.73 | 1.47 | 2.51 | 1.08 |
| 39 | 1.99 | Lu 67% | 1.37 | 1.28 | 2.19 | 1.61 |
| 40 | 2.07 | Lu 68% | 2.15 | −0.29 | 2.44 | 1.43 |
| 41 | 2.08 | Lu 83% | −0.17 | 2.01 | 2.15 | 1.33 |
| 42 | 2.10 | Tl 75% | 1.89 | 1.84 | 2.83 | 2.19 |
| 43 | 2.14 | Tl 78% | 1.93 | 1.75 | 2.79 | 2.16 |
| 44 | 2.17 | Lu 57% | 2.43 | 2.80 | 0.73 | 1.99 |
| 45 | 2.18 | Lu 100% | 0.37 | 0.39 | 2.67 | 1.14 |
| 46 | 2.20 | Lu 51% | 1.74 | 1.40 | 1.79 | 1.64 |
| 47 | 2.20 | Lu 52% | 1.74 | 1.40 | 1.79 | 1.64 |
| 48 | 2.20 | Lu 58% | 1.74 | 1.40 | 1.79 | 1.64 |
| 49 | 2.21 | Lu 58% | 3.04 | 2.31 | 0.51 | 1.95 |
| 50 | 2.22 | Lu 56% | 2.16 | 2.37 | 0.74 | 1.75 |
| 51 | 2.22 | Lu 56% | 2.16 | 2.37 | 0.74 | 1.75 |
| 52 | 2.22 | Lu 64% | 2.16 | 2.37 | 0.74 | 1.75 |
| 53 | 2.23 | Lu 73% | 2.16 | 2.37 | 0.74 | 1.75 |
| 54 | 2.23 | Tl 56% | 2.11 | 2.71 | 1.51 | 2.11 |
| 55 | 2.25 | Lu 73% | 2.59 | 1.61 | 0.96 | 1.72 |
| 56 | 2.26 | Lu 100% | 0.96 | 0.90 | 2.29 | 1.38 |
| 57 | 2.26 | Lu 69% | 0.96 | 0.90 | 2.29 | 1.38 |
| 58 | 2.40 | Lu 99% | 0.75 | 0.49 | 2.25 | 1.16 |
| 59 | 2.43 | Lu 96% | 0.96 | 0.54 | 1.96 | 1.15 |
| 60 | 2.47 | Lu 97% | 1.04 | 0.78 | 1.71 | 1.18 |
| 61 | 2.50 | Lu 97% | 0.64 | 0.60 | 2.29 | 1.18 |
| 62 | 2.50 | Lu 96% | 0.64 | 0.60 | 2.29 | 1.18 |
| 63 | 2.52 | Lu 98% | 0.68 | 0.75 | 1.94 | 1.13 |
| 64 | 2.52 | Lu 99% | 0.68 | 0.75 | 1.94 | 1.13 |
| 65 | 2.53 | Lu 99% | 0.28 | 0.25 | 2.18 | 0.90 |
| 66 | 2.54 | Lu 92% | −0.29 | 1.74 | 2.31 | 1.25 |
| 67 | 2.56 | Lu 99% | 1.03 | 0.01 | 2.02 | 1.02 |
| 68 | 2.56 | Lu 94% | 1.03 | 0.01 | 2.02 | 1.02 |
| 69 | 2.59 | Lu 91% | −0.47 | 1.64 | 2.34 | 1.17 |
| 70 | 2.60 | Lu 96% | 1.16 | −0.03 | 1.95 | 1.03 |
| 71 | 2.60 | Lu 98% | 1.16 | −0.03 | 1.95 | 1.03 |
| 72 | 2.62 | Lu 83% | −0.04 | 2.08 | 2.44 | 1.49 |
| 73 | 2.63 | Lu 99% | 0.38 | 0.65 | 1.91 | 0.98 |
| 74 | 2.67 | Lu 96% | 1.70 | −0.39 | 1.82 | 1.04 |
| 75 | 2.70 | Lu 100% | −0.26 | 1.37 | 1.77 | 0.96 |
| 76 | 2.74 | Lu 100% | 0.47 | 0.51 | 2.00 | 0.99 |
| 77 | 2.78 | Lu 100% | 0.08 | 0.79 | 1.70 | 0.86 |
| 78 | 2.81 | Lu 97% | 1.30 | 0.75 | 1.79 | 1.28 |
| 79 | 2.83 | Lu 100% | 0.72 | 1.07 | 2.24 | 1.34 |
| 80 | 2.85 | Lu 99% | 1.33 | 0.24 | 2.02 | 1.20 |
| 81 | 2.85 | Lu 99% | 1.33 | 0.24 | 2.02 | 1.20 |
| 82 | 2.86 | Lu 98% | −0.48 | 1.63 | 2.27 | 1.14 |
| 83 | 2.87 | Lu 100% | 0.93 | 0.78 | 2.23 | 1.32 |
| 84 | 2.88 | Lu 94% | 1.55 | −0.54 | 2.25 | 1.09 |
| 85 | 2.89 | Lu 94% | −0.61 | 1.57 | 2.22 | 1.06 |
| 86 | 2.96 | Lu 98% | 0.67 | 0.88 | 1.88 | 1.14 |
| 87 | 2.99 | Lu 98% | 0.76 | 0.89 | 1.92 | 1.19 |
| 88 | 3.08 | Nb 50% | 2.08 | −0.89 | 1.17 | 0.79 |
| 89 | 3.10 | Nb 50% | 0.22 | 1.68 | 1.52 | 1.14 |
| 90 | 3.10 | Lu 99% | 0.22 | 1.68 | 1.52 | 1.14 |
| 91 | 3.18 | Lu 95% | 1.11 | 1.03 | 1.71 | 1.28 |
| 92 | 3.28 | Lu 99% | 1.26 | 1.29 | 2.13 | 1.56 |
| 93 | 3.31 | Lu 100% | 1.59 | 1.53 | −0.39 | 0.91 |
| 94 | 3.31 | Lu 100% | 1.59 | 1.53 | −0.39 | 0.91 |
| 95 | 3.31 | Lu 100% | 1.59 | 1.53 | −0.39 | 0.91 |
| 96 | 3.31 | Lu 100% | 1.59 | 1.53 | −0.39 | 0.91 |
| 97 | 3.31 | Lu 100% | 1.59 | 1.53 | −0.39 | 0.91 |
| 98 | 3.32 | Lu 100% | 1.59 | 1.53 | −0.39 | 0.91 |
| 99 | 3.32 | Lu 100% | 1.59 | 1.53 | −0.39 | 0.91 |
| 100 | 3.33 | Lu 91% | 1.21 | 1.32 | 0.83 | 1.12 |
| 101 | 3.33 | Lu 100% | 1.21 | 1.32 | 0.83 | 1.12 |
| 102 | 3.33 | Lu 100% | 1.74 | 1.50 | −0.02 | 1.07 |
| 103 | 3.37 | Lu 100% | 1.72 | 1.70 | 0.28 | 1.24 |
| 104 | 3.37 | Lu 100% | 1.72 | 1.70 | 0.28 | 1.24 |
| 105 | 3.39 | Lu 100% | 1.78 | 1.71 | 0.41 | 1.30 |
| 106 | 3.39 | Lu 99% | 1.78 | 1.71 | 0.41 | 1.30 |
| 107 | 3.40 | Lu 100% | 1.78 | 1.71 | 0.41 | 1.30 |
| 108 | 3.40 | Lu 99% | 1.78 | 1.71 | 0.41 | 1.30 |
| 109 | 3.40 | Lu 100% | 1.78 | 1.71 | 0.41 | 1.30 |
| 110 | 3.44 | Lu 100% | 1.71 | 1.67 | 0.79 | 1.39 |
| 111 | 3.44 | Lu 100% | 1.71 | 1.67 | 0.79 | 1.39 |
| 112 | 3.44 | Lu 99% | 1.66 | 1.67 | 0.87 | 1.40 |
| 113 | 3.45 | Lu 99% | 1.66 | 1.67 | 0.87 | 1.40 |
| 114 | 3.49 | Lu 99% | 1.47 | 1.89 | 0.77 | 1.38 |
| 115 | 3.53 | Lu 98% | 1.75 | 1.35 | 0.57 | 1.23 |
| 116 | 3.56 | Lu 91% | 1.03 | 0.75 | 1.45 | 1.08 |
| 117 | 3.58 | Lu 100% | 1.67 | 1.68 | 1.02 | 1.45 |
| 118 | 3.58 | Lu 100% | 1.67 | 1.68 | 1.02 | 1.45 |
| 119 | 3.61 | Lu 99% | 1.86 | 1.04 | 0.79 | 1.23 |
| 120 | 3.61 | Lu 96% | 1.86 | 1.04 | 0.79 | 1.23 |
| 121 | 3.61 | Lu 96% | 0.97 | 1.97 | 0.95 | 1.30 |
| 122 | 3.62 | Lu 98% | 0.97 | 1.97 | 0.95 | 1.30 |
| 123 | 3.65 | Lu 100% | 1.96 | 1.43 | 1.02 | 1.47 |
| 124 | 3.67 | Lu 98% | 1.19 | 1.22 | 1.53 | 1.31 |
| 125 | 3.68 | Lu 94% | 1.01 | 1.07 | 1.61 | 1.23 |
| 126 | 3.69 | Lu 99% | 1.17 | 2.07 | 1.23 | 1.49 |
| 127 | 3.79 | Lu 99% | 1.14 | 1.28 | 1.71 | 1.38 |
| 128 | 3.84 | Lu 79% | 1.09 | 1.09 | 0.99 | 1.06 |
| 129 | 3.84 | Lu 80% | 1.09 | 1.09 | 0.99 | 1.06 |
| 130 | 4.32 | Nb 78% | 1.33 | −1.84 | 1.38 | 0.29 |
| 131 | 4.34 | Nb 78% | −1.83 | 1.31 | 1.34 | 0.27 |
| 132 | 4.44 | Nb 98% | 0.60 | 0.49 | 0.92 | 0.67 |
| 133 | 4.50 | Nb 99% | 0.72 | 0.71 | 0.47 | 0.63 |
| 134 | 4.59 | Nb 100% | 0.88 | 0.92 | 0.37 | 0.72 |
| 135 | 4.65 | Nb 100% | 0.59 | 0.63 | 0.72 | 0.65 |
| 136 | 4.84 | Nb 99% | 1.22 | 1.21 | 0.51 | 0.98 |
| 137 | 4.85 | Nb 99% | 1.22 | 1.21 | 0.51 | 0.98 |
| 138 | 4.86 | Nb 86% | 0.37 | 0.40 | 0.96 | 0.58 |
| 139 | 5.40 | Nb 100% | 1.52 | 1.53 | 0.82 | 1.29 |
| 140 | 5.40 | Nb 100% | 1.52 | 1.53 | 0.82 | 1.29 |
| 141 | 5.53 | Nb 100% | 0.91 | 0.95 | 0.82 | 0.89 |
| 142 | 5.66 | Nb 99% | −0.71 | −0.75 | 1.48 | 0.01 |
| 143 | 5.75 | Nb 99% | 1.47 | −0.19 | 0.87 | 0.71 |
| 144 | 5.76 | Nb 99% | −0.21 | 1.46 | 0.85 | 0.70 |

Over the whole mesh, with the branches numbered by frequency at each wave vector:

| Branch | Range (THz) | Mean γ | Its standard deviation | Heat capacity at 300 K (k) | Mostly |
| --- | --- | --- | --- | --- | --- |
| 1 | 0.16 to 1.11 | 1.53 | 0.66 | 0.998 | Lu 92% |
| 2 | 0.17 to 1.18 | 1.45 | 0.59 | 0.998 | Lu 91% |
| 3 | 0.26 to 1.19 | 1.43 | 0.55 | 0.998 | Lu 91% |
| 4 | 0.30 to 1.33 | 1.35 | 0.53 | 0.997 | Lu 90% |
| 5 | 0.33 to 1.53 | 0.98 | 0.72 | 0.997 | Lu 84% |
| 6 | 0.42 to 1.55 | 1.02 | 0.61 | 0.997 | Lu 85% |
| 7 | 0.46 to 1.60 | 1.15 | 0.45 | 0.997 | Lu 87% |
| 8 | 0.52 to 1.61 | 1.07 | 0.40 | 0.997 | Lu 86% |
| 9 | 0.60 to 1.62 | 0.93 | 0.29 | 0.997 | Lu 86% |
| 10 | 0.63 to 1.62 | 0.99 | 0.32 | 0.996 | Lu 85% |
| 11 | 0.74 to 1.64 | 1.04 | 0.32 | 0.996 | Lu 84% |
| 12 | 0.78 to 1.65 | 0.99 | 0.28 | 0.996 | Lu 85% |
| 13 | 0.81 to 1.65 | 0.96 | 0.30 | 0.996 | Lu 84% |
| 14 | 0.95 to 1.67 | 1.00 | 0.30 | 0.996 | Lu 84% |
| 15 | 0.97 to 1.69 | 0.93 | 0.17 | 0.996 | Lu 85% |
| 16 | 0.98 to 1.70 | 0.86 | 0.22 | 0.995 | Lu 84% |
| 17 | 1.11 to 1.71 | 0.86 | 0.32 | 0.995 | Lu 82% |
| 18 | 1.13 to 1.72 | 0.83 | 0.31 | 0.995 | Lu 80% |
| 19 | 1.21 to 1.74 | 0.85 | 0.24 | 0.995 | Lu 77% |
| 20 | 1.26 to 1.76 | 0.84 | 0.38 | 0.994 | Lu 76% |
| 21 | 1.27 to 1.77 | 0.90 | 0.25 | 0.994 | Lu 75% |
| 22 | 1.40 to 1.78 | 0.86 | 0.30 | 0.994 | Lu 72% |
| 23 | 1.45 to 1.79 | 0.92 | 0.23 | 0.994 | Lu 72% |
| 24 | 1.45 to 1.81 | 0.93 | 0.27 | 0.994 | Lu 70% |
| 25 | 1.53 to 1.82 | 0.93 | 0.31 | 0.994 | Lu 65% |
| 26 | 1.54 to 1.86 | 1.04 | 0.27 | 0.993 | Lu 70% |
| 27 | 1.62 to 1.87 | 0.97 | 0.24 | 0.993 | Lu 67% |
| 28 | 1.63 to 1.88 | 1.02 | 0.26 | 0.993 | Lu 72% |
| 29 | 1.68 to 1.90 | 1.05 | 0.25 | 0.993 | Lu 67% |
| 30 | 1.72 to 1.91 | 1.08 | 0.21 | 0.993 | Lu 69% |
| 31 | 1.73 to 1.93 | 1.20 | 0.26 | 0.993 | Lu 64% |
| 32 | 1.78 to 1.95 | 1.24 | 0.32 | 0.992 | Lu 60% |
| 33 | 1.79 to 1.97 | 1.25 | 0.25 | 0.992 | Lu 60% |
| 34 | 1.83 to 1.98 | 1.19 | 0.35 | 0.992 | Lu 57% |
| 35 | 1.87 to 2.00 | 1.22 | 0.34 | 0.992 | Lu 60% |
| 36 | 1.89 to 2.01 | 1.26 | 0.27 | 0.992 | Lu 61% |
| 37 | 1.92 to 2.02 | 1.28 | 0.27 | 0.992 | Lu 59% |
| 38 | 1.92 to 2.03 | 1.29 | 0.32 | 0.992 | Lu 60% |
| 39 | 1.93 to 2.05 | 1.29 | 0.31 | 0.992 | Lu 60% |
| 40 | 1.94 to 2.08 | 1.35 | 0.33 | 0.991 | Lu 60% |
| 41 | 1.95 to 2.08 | 1.32 | 0.32 | 0.991 | Lu 58% |
| 42 | 1.96 to 2.10 | 1.33 | 0.36 | 0.991 | Lu 59% |
| 43 | 1.97 to 2.14 | 1.38 | 0.35 | 0.991 | Lu 58% |
| 44 | 1.97 to 2.15 | 1.32 | 0.38 | 0.991 | Lu 63% |
| 45 | 1.98 to 2.16 | 1.31 | 0.38 | 0.991 | Lu 65% |
| 46 | 1.99 to 2.19 | 1.25 | 0.40 | 0.991 | Lu 68% |
| 47 | 1.99 to 2.20 | 1.28 | 0.38 | 0.991 | Lu 69% |
| 48 | 2.03 to 2.20 | 1.27 | 0.39 | 0.990 | Lu 69% |
| 49 | 2.04 to 2.21 | 1.28 | 0.38 | 0.990 | Lu 69% |
| 50 | 2.05 to 2.22 | 1.24 | 0.35 | 0.990 | Lu 69% |
| 51 | 2.05 to 2.25 | 1.20 | 0.32 | 0.990 | Lu 73% |
| 52 | 2.06 to 2.27 | 1.16 | 0.28 | 0.990 | Lu 78% |
| 53 | 2.06 to 2.28 | 1.10 | 0.22 | 0.990 | Lu 82% |
| 54 | 2.08 to 2.29 | 1.05 | 0.21 | 0.990 | Lu 83% |
| 55 | 2.08 to 2.31 | 1.03 | 0.21 | 0.989 | Lu 84% |
| 56 | 2.09 to 2.33 | 1.06 | 0.22 | 0.989 | Lu 85% |
| 57 | 2.10 to 2.37 | 1.03 | 0.21 | 0.989 | Lu 88% |
| 58 | 2.11 to 2.41 | 1.03 | 0.20 | 0.989 | Lu 89% |
| 59 | 2.12 to 2.43 | 0.98 | 0.20 | 0.989 | Lu 88% |
| 60 | 2.14 to 2.47 | 1.03 | 0.16 | 0.989 | Lu 90% |
| 61 | 2.16 to 2.49 | 0.99 | 0.14 | 0.988 | Lu 90% |
| 62 | 2.17 to 2.50 | 1.02 | 0.16 | 0.988 | Lu 91% |
| 63 | 2.18 to 2.51 | 1.00 | 0.14 | 0.988 | Lu 92% |
| 64 | 2.21 to 2.52 | 0.99 | 0.14 | 0.988 | Lu 92% |
| 65 | 2.22 to 2.53 | 1.00 | 0.14 | 0.988 | Lu 91% |
| 66 | 2.24 to 2.55 | 1.01 | 0.12 | 0.987 | Lu 91% |
| 67 | 2.26 to 2.56 | 1.01 | 0.15 | 0.987 | Lu 91% |
| 68 | 2.29 to 2.58 | 1.06 | 0.15 | 0.987 | Lu 91% |
| 69 | 2.30 to 2.60 | 1.04 | 0.15 | 0.987 | Lu 91% |
| 70 | 2.32 to 2.64 | 1.05 | 0.16 | 0.987 | Lu 92% |
| 71 | 2.33 to 2.66 | 1.09 | 0.13 | 0.986 | Lu 91% |
| 72 | 2.35 to 2.68 | 1.10 | 0.17 | 0.986 | Lu 91% |
| 73 | 2.37 to 2.70 | 1.13 | 0.15 | 0.986 | Lu 91% |
| 74 | 2.40 to 2.71 | 1.07 | 0.16 | 0.986 | Lu 90% |
| 75 | 2.42 to 2.73 | 1.09 | 0.18 | 0.986 | Lu 91% |
| 76 | 2.47 to 2.76 | 1.11 | 0.17 | 0.985 | Lu 91% |
| 77 | 2.49 to 2.79 | 1.14 | 0.17 | 0.985 | Lu 91% |
| 78 | 2.59 to 2.80 | 1.13 | 0.16 | 0.985 | Lu 90% |
| 79 | 2.60 to 2.83 | 1.17 | 0.14 | 0.985 | Lu 92% |
| 80 | 2.60 to 2.85 | 1.17 | 0.14 | 0.984 | Lu 91% |
| 81 | 2.62 to 2.87 | 1.19 | 0.13 | 0.984 | Lu 91% |
| 82 | 2.63 to 2.88 | 1.17 | 0.14 | 0.984 | Lu 90% |
| 83 | 2.64 to 2.89 | 1.19 | 0.13 | 0.983 | Lu 93% |
| 84 | 2.65 to 2.93 | 1.15 | 0.16 | 0.983 | Lu 90% |
| 85 | 2.67 to 2.95 | 1.18 | 0.12 | 0.983 | Lu 91% |
| 86 | 2.68 to 2.97 | 1.19 | 0.12 | 0.983 | Lu 92% |
| 87 | 2.77 to 3.04 | 1.13 | 0.18 | 0.982 | Lu 89% |
| 88 | 2.78 to 3.08 | 1.10 | 0.24 | 0.982 | Lu 87% |
| 89 | 2.80 to 3.12 | 1.20 | 0.18 | 0.982 | Lu 91% |
| 90 | 2.84 to 3.13 | 1.15 | 0.18 | 0.982 | Lu 87% |
| 91 | 2.86 to 3.20 | 1.16 | 0.20 | 0.981 | Lu 92% |
| 92 | 2.89 to 3.26 | 1.20 | 0.16 | 0.981 | Lu 92% |
| 93 | 2.91 to 3.29 | 1.17 | 0.17 | 0.981 | Lu 92% |
| 94 | 2.95 to 3.29 | 1.18 | 0.19 | 0.981 | Lu 90% |
| 95 | 2.96 to 3.30 | 1.19 | 0.19 | 0.980 | Lu 89% |
| 96 | 2.99 to 3.30 | 1.20 | 0.19 | 0.980 | Lu 90% |
| 97 | 3.00 to 3.30 | 1.25 | 0.15 | 0.980 | Lu 92% |
| 98 | 3.01 to 3.31 | 1.22 | 0.18 | 0.980 | Lu 87% |
| 99 | 3.02 to 3.31 | 1.23 | 0.15 | 0.979 | Lu 86% |
| 100 | 3.04 to 3.32 | 1.23 | 0.17 | 0.979 | Lu 85% |
| 101 | 3.06 to 3.33 | 1.29 | 0.20 | 0.979 | Lu 89% |
| 102 | 3.07 to 3.33 | 1.34 | 0.12 | 0.979 | Lu 92% |
| 103 | 3.08 to 3.36 | 1.34 | 0.14 | 0.978 | Lu 93% |
| 104 | 3.09 to 3.37 | 1.32 | 0.12 | 0.978 | Lu 93% |
| 105 | 3.10 to 3.38 | 1.33 | 0.11 | 0.978 | Lu 93% |
| 106 | 3.12 to 3.39 | 1.35 | 0.11 | 0.978 | Lu 94% |
| 107 | 3.13 to 3.39 | 1.36 | 0.10 | 0.978 | Lu 94% |
| 108 | 3.13 to 3.39 | 1.35 | 0.19 | 0.977 | Lu 93% |
| 109 | 3.14 to 3.40 | 1.35 | 0.16 | 0.977 | Lu 92% |
| 110 | 3.14 to 3.43 | 1.32 | 0.14 | 0.977 | Lu 89% |
| 111 | 3.16 to 3.45 | 1.31 | 0.15 | 0.977 | Lu 87% |
| 112 | 3.18 to 3.47 | 1.38 | 0.12 | 0.977 | Lu 95% |
| 113 | 3.18 to 3.48 | 1.36 | 0.11 | 0.977 | Lu 92% |
| 114 | 3.19 to 3.48 | 1.35 | 0.12 | 0.976 | Lu 92% |
| 115 | 3.23 to 3.52 | 1.35 | 0.13 | 0.976 | Lu 92% |
| 116 | 3.26 to 3.55 | 1.35 | 0.11 | 0.976 | Lu 90% |
| 117 | 3.26 to 3.57 | 1.37 | 0.11 | 0.976 | Lu 94% |
| 118 | 3.27 to 3.58 | 1.33 | 0.13 | 0.975 | Lu 93% |
| 119 | 3.29 to 3.60 | 1.28 | 0.14 | 0.975 | Lu 89% |
| 120 | 3.31 to 3.60 | 1.10 | 0.36 | 0.975 | Lu 77% |
| 121 | 3.37 to 3.61 | 1.24 | 0.15 | 0.974 | Lu 89% |
| 122 | 3.42 to 3.70 | 1.23 | 0.26 | 0.974 | Lu 87% |
| 123 | 3.49 to 3.73 | 1.16 | 0.34 | 0.973 | Lu 83% |
| 124 | 3.53 to 3.80 | 1.13 | 0.22 | 0.973 | Lu 80% |
| 125 | 3.56 to 3.84 | 1.12 | 0.25 | 0.972 | Lu 86% |
| 126 | 3.56 to 3.85 | 1.18 | 0.15 | 0.972 | Lu 92% |
| 127 | 3.58 to 3.86 | 1.11 | 0.23 | 0.971 | Lu 82% |
| 128 | 3.61 to 3.88 | 1.05 | 0.20 | 0.971 | Lu 69% |
| 129 | 3.63 to 3.88 | 0.93 | 0.21 | 0.970 | Lu 52% |
| 130 | 3.76 to 4.31 | 0.83 | 0.22 | 0.969 | Nb 65% |
| 131 | 3.83 to 4.34 | 0.77 | 0.19 | 0.967 | Nb 75% |
| 132 | 3.86 to 4.41 | 0.79 | 0.17 | 0.966 | Nb 77% |
| 133 | 3.95 to 4.46 | 0.71 | 0.19 | 0.964 | Nb 75% |
| 134 | 3.99 to 4.59 | 0.63 | 0.23 | 0.962 | Nb 85% |
| 135 | 4.11 to 4.64 | 0.54 | 0.29 | 0.960 | Nb 91% |
| 136 | 4.14 to 4.84 | 0.58 | 0.34 | 0.957 | Nb 90% |
| 137 | 4.58 to 4.92 | 0.70 | 0.31 | 0.953 | Nb 96% |
| 138 | 4.63 to 5.21 | 0.78 | 0.33 | 0.951 | Nb 98% |
| 139 | 4.70 to 5.42 | 0.75 | 0.28 | 0.947 | Nb 99% |
| 140 | 4.72 to 5.46 | 0.85 | 0.24 | 0.943 | Nb 99% |
| 141 | 5.24 to 5.55 | 0.79 | 0.14 | 0.940 | Nb 99% |
| 142 | 5.34 to 5.65 | 0.78 | 0.17 | 0.937 | Nb 99% |
| 143 | 5.58 to 5.77 | 0.78 | 0.08 | 0.934 | Nb 100% |
| 144 | 5.70 to 5.86 | 0.70 | 0.09 | 0.932 | Nb 100% |

### Expansion to first order

Warming at a fixed cell builds up a thermal pressure, positive in compression, whose slope with temperature is Σ c·γᵢ/V over the modes, where c is a mode's heat capacity. Letting the cell yield turns that into α = S·Σ c·γ/V. At 300 K, Cv = 2.9481 k per atom and V = 26.179 Å³ per atom, so Cv/V = 1.5548 MPa/K.

| Direction | γ, weighted by heat capacity | Thermal pressure's slope (MPa/K) | α (10⁻⁶/K) |
| --- | --- | --- | --- |
| xx | 0.968 | 1.505 | 4.93 |
| yy | 0.946 | 1.470 | 3.75 |
| zz | 1.417 | 2.203 | 21.55 |
| yz | 0.000 | 0.000 | 0.00 |
| xz | 0.000 | 0.000 | 0.00 |
| xy | 0.000 | 0.000 | 0.00 |

The first three add up to a volume coefficient of 30.2×10⁻⁶/K, and the shears are engineering strains. The tensor's principal values are 3.8, 4.9, 21.6×10⁻⁶/K. Zero-point motion alone swells the static cell by 0.19% in volume. The heat capacity at constant pressure adds T·V·α·C·α, which is 0.0344 k per atom at 300 K.

| T (K) | γ = αBV/Cv | α along a (10⁻⁶/K) | along b | along c | α volume | Volume over the static one (%) | Cp (J/(K mol of atoms)) |
| --- | --- | --- | --- | --- | --- | --- | --- |
| 30 | 1.103 | 1.32 | 0.50 | 8.18 | 9.99 | 0.204 | 8.084 |
| 40 | 1.109 | 2.10 | 1.14 | 11.70 | 14.94 | 0.217 | 12.015 |
| 50 | 1.111 | 2.75 | 1.71 | 14.22 | 18.67 | 0.234 | 15.006 |
| 75 | 1.108 | 3.75 | 2.63 | 17.73 | 24.10 | 0.288 | 19.443 |
| 100 | 1.105 | 4.23 | 3.09 | 19.34 | 26.67 | 0.352 | 21.588 |
| 125 | 1.103 | 4.50 | 3.34 | 20.19 | 28.02 | 0.420 | 22.743 |
| 150 | 1.102 | 4.65 | 3.48 | 20.67 | 28.80 | 0.491 | 23.430 |
| 200 | 1.101 | 4.81 | 3.64 | 21.18 | 29.62 | 0.638 | 24.176 |
| 250 | 1.100 | 4.89 | 3.71 | 21.42 | 30.02 | 0.787 | 24.562 |
| 300 | 1.100 | 4.93 | 3.75 | 21.55 | 30.24 | 0.938 | 24.798 |
| 350 | 1.100 | 4.96 | 3.78 | 21.64 | 30.37 | 1.089 | 24.961 |
| 400 | 1.099 | 4.97 | 3.79 | 21.69 | 30.46 | 1.241 | 25.085 |
| 450 | 1.099 | 4.99 | 3.80 | 21.73 | 30.52 | 1.394 | 25.186 |
| 500 | 1.099 | 4.99 | 3.81 | 21.75 | 30.56 | 1.546 | 25.273 |
| 600 | 1.099 | 5.01 | 3.82 | 21.79 | 30.62 | 1.852 | 25.420 |
| 700 | 1.099 | 5.01 | 3.83 | 21.81 | 30.65 | 2.159 | 25.548 |
| 800 | 1.099 | 5.02 | 3.83 | 21.82 | 30.67 | 2.465 | 25.665 |
| 900 | 1.099 | 5.02 | 3.84 | 21.83 | 30.69 | 2.772 | 25.777 |
| 1000 | 1.099 | 5.02 | 3.84 | 21.84 | 30.70 | 3.079 | 25.885 |

Under 30 K the mesh is too coarse for the few modes that count.

### The quasi-harmonic approximation over volume

At each of these volumes the cell's shape and the atoms were relaxed in the static potential, and the phonons were calculated again. Energies are in meV per atom, the static one being measured from the static minimum.

| Change (%) | Volume (Å³/atom) | Static energy | Static pressure (GPa) | Lowest mode (THz) | Mean (THz) | Phonons' free energy at 0 K | 300 K | 600 K | 900 K | In the fit |
| --- | --- | --- | --- | --- | --- | --- | --- | --- | --- | --- |
| −3.5 | 25.263 | 5.98 | 2.148 | 0.17 | 2.787 | 17.29 | −67.83 | −244.27 | −461.05 | yes |
| −2.0 | 25.655 | 1.91 | 1.185 | 0.17 | 2.740 | 17.00 | −69.16 | −246.89 | −464.97 | yes |
| −1.0 | 25.917 | 0.47 | 0.579 | 0.16 | 2.711 | 16.82 | −70.03 | −248.61 | −467.55 | yes |
| 0.0 | 26.179 | 0.00 | 0.000 | 0.16 | 2.682 | 16.64 | −70.88 | −250.30 | −470.07 | yes |
| 1.0 | 26.441 | 0.45 | −0.552 | 0.16 | 2.653 | 16.46 | −71.75 | −252.02 | −472.65 | yes |
| 2.0 | 26.703 | 1.79 | −1.080 | 0.16 | 2.625 | 16.29 | −72.59 | −253.67 | −475.12 | yes |
| 3.5 | 27.095 | 5.37 | −1.830 | 0.16 | 2.584 | 16.03 | −73.87 | −256.21 | −478.92 | yes |
| 5.0 | 27.488 | 10.72 | −2.528 | 0.16 | 2.542 | 15.77 | −75.23 | −258.89 | −482.93 | yes |
| 7.0 | 28.012 | 20.40 | −3.382 | 0.16 | 2.487 | 15.43 | −77.10 | −262.60 | −488.48 | yes |
| 9.5 | 28.666 | 36.21 | −4.339 | 0.15 | 2.423 | 15.03 | −79.36 | −267.08 | −495.19 | yes |

The static energy is fitted by a third-order Birch–Murnaghan curve, which gives the calculated pressures within 0.01 GPa, and the phonons' free energy by a parabola, which misses it at 300 K by at most 0.049 meV per atom. Their sum F is least at the equilibrium volume. There B = V·∂²F/∂V², α = (∂s/∂V)/B with s the entropy, and Cp = Cv + T·V·B·α².

| T (K) | Volume (Å³/atom) | B (GPa) | α volume (10⁻⁶/K) | The same to first order | Cp (J/(K mol of atoms)) |
| --- | --- | --- | --- | --- | --- |
| 0 | 26.2293 | 56.3 | 0.0 | 0.0 | 0.000 |
| 50 | 26.2395 | 56.2 | 18.8 | 18.7 | 15.034 |
| 75 | 26.2540 | 56.0 | 24.4 | 24.1 | 19.463 |
| 100 | 26.2710 | 55.8 | 27.1 | 26.7 | 21.599 |
| 125 | 26.2897 | 55.6 | 28.6 | 28.0 | 22.749 |
| 150 | 26.3085 | 55.4 | 29.5 | 28.8 | 23.430 |
| 200 | 26.3484 | 55.0 | 30.6 | 29.6 | 24.168 |
| 250 | 26.3893 | 54.6 | 31.2 | 30.0 | 24.549 |
| 300 | 26.4310 | 54.2 | 31.7 | 30.2 | 24.781 |
| 350 | 26.4727 | 53.9 | 32.1 | 30.4 | 24.943 |
| 400 | 26.5161 | 53.5 | 32.5 | 30.5 | 25.066 |
| 450 | 26.5594 | 53.1 | 32.9 | 30.5 | 25.168 |
| 500 | 26.6028 | 52.7 | 33.2 | 30.6 | 25.256 |
| 600 | 26.6922 | 51.8 | 33.9 | 30.6 | 25.412 |
| 700 | 26.7841 | 51.0 | 34.5 | 30.6 | 25.554 |
| 800 | 26.8777 | 50.2 | 35.2 | 30.7 | 25.691 |
| 900 | 26.9729 | 49.4 | 35.9 | 30.7 | 25.829 |
| 1000 | 27.0708 | 48.5 | 36.7 | 30.7 | 25.970 |

### Error bars

The first-order calculation was repeated with a supercell of 1440 atoms, a mesh of 12×12×2 and strains of ±1.0%. Its lowest mode is 0.20 THz. At 300 K the two runs give the following.

| Run | α along a (10⁻⁶/K) | along b | along c | α volume | γ = αBV/Cv | Static B (GPa) | Cp (J/(K mol of atoms)) | Entropy (J/(K mol of atoms)) |
| --- | --- | --- | --- | --- | --- | --- | --- | --- |
| Main | 4.93 | 3.75 | 21.55 | 30.24 | 1.10 | 56.56 | 24.80 | 48.18 |
| Repeated | 4.98 | 3.82 | 21.36 | 30.16 | 1.10 | 56.56 | 24.80 | 48.18 |

The fit over volume was repeated without an outer volume.

| Fit | B (GPa) | α volume (10⁻⁶/K) |
| --- | --- | --- |
| All volumes | 54.25 | 31.72 |
| Without the smallest | 54.20 | 31.44 |
| Without the largest | 54.27 | 31.71 |

| Value | Source | Arithmetic | Change |
| --- | --- | --- | --- |
| Volume expansion, first order (10⁻⁶/K) | supercell, mesh and strain | 30.16 − 30.24 | −0.08 |
| Volume expansion, first order (10⁻⁶/K) | the two theories | 31.72 − 30.24 | 1.48 |
| Volume expansion, quasi-harmonic over volume (10⁻⁶/K) | the two theories | 30.24 − 31.72 | −1.48 |
| Volume expansion, quasi-harmonic over volume (10⁻⁶/K) | the fit's range | 31.44 − 31.72 | −0.28 |
| Grüneisen parameter, αBV/Cv | supercell, mesh and strain | 1.10 − 1.10 | 0.00 |
| Grüneisen parameter, αBV/Cv | the two theories | 1.48 × 0.0364, which is BV/Cv in 10⁶ K | 0.05 |
| Cp (J/(K mol of atoms)) | supercell, mesh and strain | 24.80 − 24.80 | 0.00 |
| Cp (J/(K mol of atoms)) | the expansion's bar | 2 × 1.48/30.24 × 0.29, which is Cp − Cv | 0.03 |
| Vibrational entropy (J/(K mol of atoms)) | supercell, mesh and strain | 48.18 − 48.18 | 0.00 |
| Static bulk modulus (GPa) | supercell, mesh and strain | 56.56 − 56.56 | 0.00 |
| Bulk modulus, quasi-harmonic over volume (GPa) | the fit's range | 54.20 − 54.25 | −0.05 |

A value's bar is the root of the sum of the squares of its changes, and at least one in the last place that is printed.

## The polymorph's values

| At 300 K | Value | Error bar | The bar covers | Spread among orderings |
| --- | --- | --- | --- | --- |
| Volume expansion, first order (10⁻⁶/K) | 30.5 | ±7.7 | supercell, mesh and strain; the two theories; the overall force ratio to DFT (for some orderings) | 0.1 |
| Volume expansion, quasi-harmonic over volume (10⁻⁶/K) | 31.9 | ±8.0 | the two theories; the fit's range; the overall force ratio to DFT (for some orderings) | 0.1 |
| Grüneisen parameter, αBV/Cv | 1.11 | ±0.23 | supercell, mesh and strain; the two theories; the overall force ratio to DFT (for some orderings) | 0.01 |
| Cp (J/(K mol of atoms)) | 24.81 | ±0.15 | supercell, mesh and strain; the expansion's bar | 0.00 |
| Vibrational entropy (J/(K mol of atoms)) | 48.13 | ±0.39 | supercell, mesh and strain; the overall force ratio to DFT (for some orderings) | 0.02 |
| Static bulk modulus (GPa) | 56.7 | ±1.7 | supercell, mesh and strain; the overall force ratio to DFT (for some orderings) | 0.0 |
| Bulk modulus, quasi-harmonic over volume (GPa) | 54.3 | ±1.7 | the fit's range; the overall force ratio to DFT (for some orderings) | 0.0 |
| Cp (J/(g K)) | 0.152 | ±0.001 | supercell, mesh and strain; the expansion's bar | 0.000 |
| Debye temperature of the hot limit, from the mean square frequency (K) | 178 | not calculated | nothing | 0 |

The linear expansion of ordering F3-1 at 300 K, to first order and in 10⁻⁶/K, is:

| Run | Along a | Along b | Along c | Least principal value | Middle | Greatest |
| --- | --- | --- | --- | --- | --- | --- |
| Main | 4.1 | 3.9 | 22.6 | 3.9 | 4.1 | 22.6 |
| Repeated with other settings | 4.2 | 4.1 | 22.2 | 4.1 | 4.2 | 22.2 |

As a test, six supercells were drawn from the harmonic phonons' own distribution of displacements, with zero-point motion. This is the rms force that the harmonic constants miss in them, as a share of the whole, at the first of 100, 300 and 600 K where it passes 40%. The test's supercell is smaller than the phonons', and has harmonic constants of its own. A large share need not shift an element's mean frequency much.

| T (K) | All atoms of ordering F3-1 | Nb | Lu | Tl |
| --- | --- | --- | --- | --- |
| 600 | 33% | 43% | 27% | 37% |

| T (K) | All atoms of ordering F3-153 | Lu | Tl | Nb |
| --- | --- | --- | --- | --- |
| 600 | 34% | 27% | 34% | 44% |

Each error bar is the weighted mean of the orderings' own. No bar covers anharmonicity beyond the quasi-harmonic level or the functional's error. The test against DFT enters only as overall ratios of the forces in a fixed cell, and strains nothing, so the potential's error can be far over these bars, most of all in the bulk modulus. For Nb in ordering F3-1 43% of the rms force isn't harmonic at 600 K, so that element's motion is rough from there. For Nb in ordering F3-153 44% of the rms force isn't harmonic at 600 K, so that element's motion is rough from there. Values above room temperature assume that the phase survives. The electrons' heat capacity is left out.
